# Searches of neighbouring compositions: Ca2GaBr3O10

DFT here is VASP in r²SCAN+rVV10. “The potential” is a learned interatomic potential.

Ca3GaBr3O11, as DFT relaxed it:
P1; a 4.094, b 9.237, c 19.195, α 97.7, β 92.2, γ 90.0
Ca 0.391 0.229 0.167
Ca 0.381 0.710 0.116
Ca 0.913 0.054 0.292
Ca 0.853 0.794 0.960
Ca 0.863 0.313 0.011
Ca 0.330 0.972 0.836
Ga 0.364 0.049 0.017
Ga 0.880 0.973 0.111
Br 0.835 0.195 0.858
Br 0.420 0.264 0.329
Br 0.354 0.545 0.967
Br 0.822 0.761 0.798
Br 0.889 0.478 0.160
Br 0.409 0.830 0.270
O 0.899 0.578 0.353
O 0.583 0.168 0.582
O 0.725 0.811 0.534
O 0.326 0.331 0.725
O 0.317 0.993 0.698
O 0.240 0.395 0.502
O 0.775 0.499 0.639
O 0.944 0.007 0.426
O 0.258 0.898 0.650
O 0.321 0.442 0.766
O 0.543 0.707 0.526
O 0.178 0.001 0.466
O 0.001 0.581 0.634
O 0.959 0.365 0.484
O 0.035 0.651 0.403
O 0.849 0.158 0.611
O 0.379 0.976 0.106
O 0.864 0.046 0.022
O 0.349 0.905 0.940
O 0.369 0.248 0.045
O 0.894 0.118 0.188
O 0.875 0.774 0.082
Ca has 1 to 4 O at 2.16–2.50 Å; Ga has 5 O at 1.84–2.05 Å; O–O contacts of 1.21 Å.

The relaxation of Ca3GaBr3O11 on the coarser k-mesh, printed by the script:
step   energy/eV  volume/Å³  force/(eV/Å)  pressure/GPa  cycles
   1  -349.22417    737.716        0.2247          0.01      30
   2  -349.23827    723.041        0.2656         0.257      17
   3  -349.25545    716.163        0.0724         0.113      17
   4  -349.25859    718.647        0.0398        -0.101      13

VASP's OSZICAR for Ca3GaBr3O11, on the final 6×3×2 k-mesh:
       N       E                     dE             d eps       ncg     rms          rms(c)
DAV:   1     0.412317491998E+04    0.41232E+04   -0.12309E+05 13776   0.169E+03
DAV:   2     0.388513481831E+03   -0.37347E+04   -0.35982E+04 17728   0.690E+02
DAV:   3    -0.384933469882E+03   -0.77345E+03   -0.74270E+03 23256   0.328E+02
DAV:   4    -0.454801917210E+03   -0.69868E+02   -0.65020E+02 23504   0.124E+02
DAV:   5    -0.460516561403E+03   -0.57146E+01   -0.53864E+01 24136   0.271E+01
DAV:   6    -0.461110681604E+03   -0.59412E+00   -0.57236E+00 24168   0.740E+00    0.383E+01
DAV:   7    -0.356173725897E+03    0.10494E+03   -0.30912E+01 22344   0.327E+01    0.276E+01
DAV:   8    -0.350604516921E+03    0.55692E+01   -0.25782E+01 25240   0.221E+01    0.220E+01
DAV:   9    -0.350106140257E+03    0.49838E+00   -0.56734E+00 24248   0.101E+01    0.175E+01
DAV:  10    -0.349675138399E+03    0.43100E+00   -0.26988E+00 22216   0.116E+01    0.577E+00
DAV:  11    -0.349598469191E+03    0.76669E-01   -0.91333E-01 21832   0.447E+00    0.256E+00
DAV:  12    -0.349498828986E+03    0.99640E-01   -0.58586E-01 24184   0.397E+00    0.203E+00
DAV:  13    -0.349456630029E+03    0.42199E-01   -0.13066E-01 22096   0.176E+00    0.121E+00
DAV:  14    -0.349393127943E+03    0.63502E-01   -0.50018E-02 23048   0.144E+00    0.945E-01
DAV:  15    -0.349353747330E+03    0.39381E-01   -0.55419E-02 24024   0.109E+00    0.823E-01
DAV:  16    -0.349334046695E+03    0.19701E-01   -0.26113E-02 23456   0.952E-01    0.498E-01
DAV:  17    -0.349301031406E+03    0.33015E-01   -0.38205E-02 23064   0.132E+00    0.340E-01
DAV:  18    -0.349299330825E+03    0.17006E-02   -0.21012E-02 22152   0.539E-01    0.302E-01
DAV:  19    -0.349292255693E+03    0.70751E-02   -0.12367E-02 23456   0.670E-01    0.212E-01
DAV:  20    -0.349288372463E+03    0.38832E-02   -0.75979E-03 21832   0.472E-01    0.255E-01
DAV:  21    -0.349286987535E+03    0.13849E-02   -0.55800E-03 23064   0.396E-01    0.108E-01
DAV:  22    -0.349286983285E+03    0.42499E-05   -0.21141E-03 22144   0.177E-01    0.670E-02
DAV:  23    -0.349287000953E+03   -0.17668E-04   -0.20212E-04 20240   0.633E-02    0.350E-02
DAV:  24    -0.349287001359E+03   -0.40655E-06   -0.60507E-05 16976   0.349E-02
   1 F= -.34928700E+03 E0= -.34928700E+03  d E =-.298234E-33  mag=    16.0002

CaO2, as DFT relaxed it:
C2/c; a 7.056, b 3.541, c 6.663, α 90.0, β 118.9, γ 90.0
Ca 4e 0.000 0.342 0.750
O 8f 0.666 0.656 0.521
Ca has 8 O at 2.37–2.42 Å; O–O contacts of 1.50 Å.

The relaxation of CaO2 on the coarser k-mesh, printed by the script:
step  energy/eV  volume/Å³  force/(eV/Å)  pressure/GPa  cycles
   1  -59.81209     73.948        0.1142        -1.327       8
   2  -59.81803     72.862        0.0122         0.007      10

VASP's OSZICAR for CaO2, on the final 8×7×4 k-mesh:
       N       E                     dE             d eps       ncg     rms          rms(c)
DAV:   1    -0.599215520622E+02   -0.59922E+02   -0.26144E+00 11256   0.208E+01    0.256E+00
DAV:   2    -0.598165035580E+02    0.10505E+00   -0.23437E-01 12180   0.662E+00    0.856E-01
DAV:   3    -0.598179948990E+02   -0.14913E-02   -0.45018E-02 12076   0.184E+00    0.346E-01
DAV:   4    -0.598181688013E+02   -0.17390E-03   -0.55336E-03 14264   0.892E-01    0.432E-01
DAV:   5    -0.598181313433E+02    0.37458E-04   -0.37559E-04 11708   0.196E-01    0.341E-01
DAV:   6    -0.598177852308E+02    0.34611E-03   -0.13553E-03 13544   0.401E-01    0.778E-02
DAV:   7    -0.598177912058E+02   -0.59750E-05   -0.99712E-05 11116   0.870E-02    0.442E-02
DAV:   8    -0.598177889621E+02    0.22438E-05   -0.38277E-06  7792   0.287E-02    0.353E-02
DAV:   9    -0.598177871170E+02    0.18451E-05   -0.67939E-06  8900   0.243E-02    0.673E-03
DAV:  10    -0.598177872300E+02   -0.11302E-06   -0.59491E-07  5796   0.106E-02
   1 F= -.59817787E+02 E0= -.59817787E+02  d E =-.412591E-43

O, as DFT relaxed it:
C2/m; a 5.628, b 3.272, c 4.215, α 90.0, β 121.6, γ 90.0
O 4i 0.521 0.500 0.156
O–O contacts of 1.21 Å.

The relaxation of O on the coarser k-mesh, printed by the script:
step  energy/eV  volume/Å³  force/(eV/Å)  pressure/GPa  cycles
   1    -11.602     37.096        1.6861          -3.3      19
   2   -11.6032     36.359        1.6812        -3.323      12
   3   -11.6108     32.084        1.4125         -2.62      13
   4  -11.61164     31.813        1.3278         3.004      12
   5  -11.62405     36.474        0.3525        -0.935      14
   6  -11.62739     34.811        0.1658        -0.515      12
   7  -11.62689     31.366        0.0635          0.44      13
   8  -11.63092     33.064        0.2554        -0.515      13
   9  -11.63252     32.194          0.31        -0.506      11
  10  -11.63317      32.34        0.2846         0.635      12
  11  -11.63546     32.888        0.1296        -0.302      12
  12  -11.63578     32.996        0.1049        -0.259      11
  13  -11.63597     33.188        0.0408        -0.013      12
  14  -11.63599     33.132        0.0681        -0.212      12
  15  -11.63602     33.067        0.0033        -0.077      12

VASP's OSZICAR for O, on the final 13×12×9 k-mesh:
       N       E                     dE             d eps       ncg     rms          rms(c)
DAV:   1     0.924235187546E+02    0.92424E+02   -0.59968E+03 53452   0.733E+02
DAV:   2    -0.907791549631E+01   -0.10150E+03   -0.86574E+02 66642   0.289E+02
DAV:   3    -0.157691580353E+02   -0.66912E+01   -0.65895E+01 77135   0.691E+01
DAV:   4    -0.158821616989E+02   -0.11300E+00   -0.11291E+00 70098   0.115E+01
DAV:   5    -0.158847937027E+02   -0.26320E-02   -0.26316E-02 74327   0.192E+00
DAV:   6    -0.158848735420E+02   -0.79839E-04   -0.79832E-04 71868   0.349E-01    0.607E+00
DAV:   7    -0.115517171239E+02    0.43332E+01   -0.76151E-01 62070   0.124E+01    0.411E+00
DAV:   8    -0.116418191329E+02   -0.90102E-01   -0.29687E-01 72993   0.553E+00    0.193E+00
DAV:   9    -0.116138669820E+02    0.27952E-01   -0.87754E-02 82262   0.281E+00    0.983E-01
DAV:  10    -0.116348087841E+02   -0.20942E-01   -0.29323E-02 63256   0.196E+00    0.320E-01
DAV:  11    -0.116356508221E+02   -0.84204E-03   -0.21245E-03 70067   0.524E-01    0.127E-01
DAV:  12    -0.116357506184E+02   -0.99796E-04   -0.32597E-04 62289   0.226E-01    0.687E-02
DAV:  13    -0.116358714025E+02   -0.12078E-03   -0.10593E-04 60684   0.107E-01    0.123E-02
DAV:  14    -0.116358758479E+02   -0.44454E-05   -0.63748E-06 76452   0.201E-02    0.783E-03
DAV:  15    -0.116358775286E+02   -0.16807E-05   -0.58867E-06 61994   0.245E-02    0.395E-03
DAV:  16    -0.116358774535E+02    0.75158E-07   -0.82432E-07 63200   0.829E-03
   1 F= -.11635877E+02 E0= -.11635877E+02  d E =-.857000E-19  mag=     2.0000

The lowest states of the two searches for Ca3GaBr5O16, in the potential:
group  atoms  Å³/atom  meV/atom
P1        50    15.65       0.0
P1        50    15.53       0.6
P1        50    15.87       2.5
P1        25    15.34       2.6
P1        50    15.62       3.0
P1        50    15.99       3.7
P1        25    15.20      18.1
P1        25    15.08      18.2
P1        25    14.76      18.7
P1        25    14.40      20.1
P1        50    15.17      21.1
P1        25    15.00      23.9

The lowest of them:
P1; a 5.198, b 8.289, c 18.818, α 92.2, β 91.8, γ 104.8
Ca 0.694 0.758 0.934
Ca 0.402 0.252 0.581
Ca 0.976 0.960 0.726
Ca 0.594 0.560 0.433
Ca 0.388 0.420 0.074
Ca 0.816 0.937 0.282
Ga 0.449 0.158 0.393
Ga 0.992 0.246 0.388
Br 0.325 0.053 0.912
Br 0.109 0.454 0.894
Br 0.824 0.985 0.523
Br 0.047 0.572 0.570
Br 0.611 0.273 0.746
Br 0.431 0.673 0.737
Br 0.771 0.122 0.074
Br 0.036 0.745 0.109
Br 0.472 0.263 0.225
Br 0.073 0.593 0.294
O 0.533 0.017 0.541
O 0.760 0.447 0.536
O 0.255 0.250 0.460
O 0.744 0.930 0.043
O 0.321 0.549 0.966
O 0.162 0.863 0.933
O 0.626 0.781 0.804
O 0.152 0.731 0.737
O 0.591 0.764 0.669
O 0.661 0.419 0.688
O 0.895 0.223 0.756
O 0.419 0.115 0.696
O 0.000 0.037 0.601
O 0.217 0.073 0.831
O 0.813 0.507 0.897
O 0.177 0.446 0.615
O 0.486 0.159 0.047
O 0.805 0.621 0.055
O 0.991 0.245 0.026
O 0.688 0.031 0.390
O 0.215 0.612 0.498
O 0.774 0.783 0.515
O 0.236 0.490 0.350
O 0.892 0.705 0.343
O 0.629 0.035 0.904
O 0.678 0.382 0.171
O 0.547 0.078 0.219
O 0.187 0.236 0.179
O 0.888 0.777 0.182
O 0.170 0.130 0.326
O 0.723 0.348 0.379
O 0.229 0.627 0.135
Ca has 5 to 7 O at 2.22–2.69 Å; Ga has 4 O at 1.82–2.06 Å; Br has 2 or 3 O at 1.63–1.75 Å.

The lowest states of the two searches for Ca3Ga2Br4O14, in the potential:
group  atoms  Å³/atom  meV/atom
P1        23    15.78       0.0
P1        23    16.00       3.6
P1        23    16.02       4.1
P1        23    15.91       4.6
P1        23    15.45       6.1
P1        46    16.10       6.9
P1        23    15.49       9.4
P1        23    15.56       9.5
P1        46    15.67      10.0
P1        46    15.31      12.4
P1        23    15.47      16.3
P1        23    15.43      17.1

The lowest of them:
P1; a 5.468, b 7.395, c 9.320, α 105.6, β 90.1, γ 90.5
Ca 0.078 0.904 0.373
Ca 0.174 0.284 0.773
Ca 0.579 0.124 0.322
Ga 0.055 0.433 0.423
Ga 0.550 0.601 0.317
Br 0.075 0.730 0.740
Br 0.668 0.581 0.979
Br 0.621 0.988 0.646
Br 0.113 0.097 0.084
O 0.730 0.422 0.365
O 0.174 0.201 0.354
O 0.679 0.831 0.350
O 0.520 0.495 0.824
O 0.882 0.980 0.132
O 0.078 0.057 0.900
O 0.349 0.966 0.102
O 0.568 0.095 0.819
O 0.926 0.466 0.969
O 0.398 0.079 0.562
O 0.228 0.619 0.372
O 0.073 0.483 0.631
O 0.500 0.495 0.099
O 0.870 0.093 0.600
Ca has 6 or 7 O at 2.24–2.68 Å; Ga has 4 O at 1.78–1.99 Å; Br has 1 or 3 O at 1.62–1.83 Å.

The lowest of them:
P1; a 7.009, b 8.591, c 21.495, α 95.5, β 98.6, γ 91.8
Ca 0.479 0.855 0.972
Ca 0.790 0.319 0.505
Ca 0.788 0.817 0.503
Ca 0.290 0.068 0.505
Ca 0.289 0.567 0.504
Ca 0.974 0.282 0.025
Ga 0.980 0.873 0.982
Ga 0.741 0.587 0.025
Ga 0.449 0.309 0.990
Ga 0.223 0.593 0.019
Br 0.165 0.335 0.579
Br 0.914 0.549 0.429
Br 0.663 0.586 0.578
Br 0.416 0.300 0.429
Br 0.664 0.083 0.579
Br 0.161 0.833 0.578
Br 0.414 0.801 0.428
Br 0.915 0.054 0.430
Br 0.737 0.037 0.866
Br 0.276 0.125 0.865
Br 0.174 0.965 0.123
Br 0.624 0.160 0.114
O 0.902 0.050 0.937
O 0.650 0.021 0.059
O 0.077 0.032 0.047
O 0.419 0.111 0.943
O 0.672 0.674 0.191
O 0.505 0.357 0.237
O 0.062 0.608 0.711
O 0.560 0.262 0.737
O 0.407 0.547 0.819
O 0.470 0.896 0.721
O 0.087 0.230 0.274
O 0.503 0.979 0.250
O 0.820 0.272 0.122
O 0.446 0.262 0.079
O 0.610 0.878 0.870
O 0.861 0.001 0.810
O 0.990 0.775 0.305
O 0.110 0.533 0.205
O 0.046 0.237 0.729
O 0.856 0.420 0.863
O 0.962 0.492 0.835
O 0.102 0.110 0.713
O 0.236 0.627 0.199
O 0.078 0.878 0.285
O 0.515 0.762 0.719
O 0.421 0.564 0.876
O 0.510 0.042 0.303
O 0.914 0.217 0.270
O 0.557 0.436 0.286
O 0.754 0.776 0.169
O 0.614 0.377 0.715
O 0.058 0.734 0.740
O 0.002 0.557 0.056
O 0.490 0.636 0.040
O 0.217 0.389 0.981
O 0.180 0.757 0.969
O 0.688 0.381 0.987
O 0.767 0.758 0.982
Ca has 0 or 6 O at 2.20–2.60 Å; Ga has 4 O at 1.77–1.99 Å; Br has 0 to 3 O at 1.60–1.83 Å; O–O contacts of 1.20–1.21 Å.

The lowest states of the two searches for Ca4GaBr5O17, in the potential:
group  atoms  Å³/atom  meV/atom
P1        27    14.48       0.0
P1        27    14.37       9.3
P1        27    16.08      10.6
P1        27    15.01      15.6
P1        27    15.18      16.5
P1        54    15.08      16.8
P1        27    14.62      24.8
P1        54    20.85      24.9
P1        54    20.71      27.2
P1        54    21.59      27.2
P1        54    15.53      28.4
P1        54    20.77      30.8

The lowest of them:
P1; a 6.825, b 7.236, c 9.238, α 111.8, β 110.0, γ 91.9
Ca 0.403 0.567 0.585
Ca 0.968 0.904 0.734
Ca 0.388 0.903 0.276
Ca 0.854 0.551 0.950
Ga 0.325 0.606 0.892
Br 0.832 0.359 0.511
Br 0.913 0.712 0.336
Br 0.418 0.126 0.659
Br 0.213 0.288 0.100
Br 0.689 0.002 0.020
O 0.197 0.418 0.283
O 0.498 0.452 0.807
O 0.738 0.826 0.854
O 0.640 0.200 0.339
O 0.174 0.671 0.719
O 0.562 0.837 0.068
O 0.331 0.192 0.496
O 0.217 0.606 0.043
O 0.217 0.115 0.718
O 0.738 0.519 0.177
O 0.964 0.241 0.958
O 0.216 0.051 0.080
O 0.400 0.873 0.535
O 0.826 0.301 0.666
O 0.779 0.868 0.430
O 0.001 0.825 0.238
O 0.731 0.571 0.546
Ca has 6 to 8 O at 2.23–2.70 Å; Ga has 4 O at 1.78–2.01 Å; Br has 2 or 3 O at 1.64–1.74 Å.

The lowest states of the two searches for Ca3GaBr3O11, in the potential:
group  atoms  Å³/atom  meV/atom
P1        36    20.49       0.0
P1        36    20.34       0.5
P1        36    20.31       8.8
P1        36    20.02      10.9
P1        36    19.17      10.9
P1        36    19.27      12.6
P1        36    15.51      70.1
P1        36    15.35      72.3
P1        36    15.77      72.9
P1        36    15.67      73.3
P1        36    15.52      73.6
P1        36    15.70      75.6

The lowest of them:
P1; a 4.091, b 9.275, c 19.629, α 97.7, β 92.0, γ 90.0
Ca 0.388 0.229 0.165
Ca 0.380 0.712 0.117
Ca 0.908 0.054 0.287
Ca 0.854 0.795 0.964
Ca 0.862 0.312 0.011
Ca 0.333 0.971 0.841
Ga 0.363 0.049 0.018
Ga 0.879 0.975 0.110
Br 0.837 0.192 0.861
Br 0.415 0.262 0.324
Br 0.355 0.548 0.972
Br 0.827 0.762 0.805
Br 0.887 0.476 0.157
Br 0.405 0.832 0.268
O 0.906 0.580 0.355
O 0.590 0.164 0.580
O 0.716 0.812 0.535
O 0.329 0.327 0.724
O 0.318 0.993 0.702
O 0.233 0.395 0.501
O 0.785 0.502 0.638
O 0.938 0.010 0.425
O 0.262 0.898 0.654
O 0.324 0.437 0.764
O 0.533 0.709 0.526
O 0.174 0.002 0.463
O 0.013 0.582 0.634
O 0.952 0.366 0.484
O 0.042 0.653 0.404
O 0.855 0.152 0.607
O 0.378 0.978 0.105
O 0.864 0.045 0.023
O 0.350 0.906 0.943
O 0.368 0.247 0.044
O 0.891 0.117 0.185
O 0.874 0.777 0.084
Ca has 1 to 4 O at 2.17–2.51 Å; Ga has 5 O at 1.84–2.05 Å; O–O contacts of 1.20–1.21 Å.

The lowest states of the two searches for Ca2Ga2Br4O13, in the potential:
group  atoms  Å³/atom  meV/atom
P1        21    15.82       0.0
P1        21    15.87       1.1
P1        21    15.87       1.1
P1        42    15.89       1.8
P1        42    15.94       2.3
P1        21    17.12       2.4
P1        21    15.32      23.8
P1        42    18.87      26.4
P1        42    19.35      27.8
P1        21    14.91      28.8
P1        42    19.71      30.2
P1        21    15.77      32.0

The lowest of them:
P1; a 3.800, b 8.169, c 11.250, α 107.7, β 92.1, γ 90.8
Ca 0.860 0.215 0.380
Ca 0.311 0.382 0.129
Ga 0.832 0.617 0.330
Ga 0.342 0.884 0.330
Br 0.381 0.987 0.079
Br 0.678 0.420 0.886
Br 0.332 0.094 0.629
Br 0.556 0.553 0.577
O 0.815 0.942 0.828
O 0.838 0.429 0.618
O 0.341 0.061 0.247
O 0.827 0.384 0.249
O 0.329 0.646 0.295
O 0.012 0.822 0.800
O 0.432 0.564 0.855
O 0.808 0.677 0.515
O 0.841 0.856 0.331
O 0.817 0.503 0.036
O 0.365 0.421 0.449
O 0.363 0.093 0.468
O 0.400 0.268 0.904
Ca has 6 or 8 O at 2.31–2.71 Å (uncounted ones from 2.81); Ga has 5 O at 1.84–2.00 Å; Br has 1 or 3 O at 1.62–1.82 Å; O–O contacts of 1.21 Å.
